# Phonons of Fr4Mn3Cl10 in DFT: FrMnCl3

Calculated with VASP (r²SCAN+rVV10) and phonopy.

## The displacements

| Run | Atom | Displacement (Å) | Energy above the undisplaced cell (meV) | Restoring force over displacement (eV/Å²) | Electronic steps |
| --- | --- | --- | --- | --- | --- |
| 1 | Fr 1 | 0.0025 0.0075 0.0184 | 0.51 | 2.548 | 29 |
| 2 | Fr 5 | 0.0025 0.0075 0.0184 | 0.55 | 2.242 | 26 |
| 3 | Mn 9 | 0.0025 0.0075 0.0184 | 0.78 | 5.357 | 29 |
| 4 | Mn 13 | 0.0025 0.0075 0.0184 | 0.93 | 4.525 | 29 |
| 5 | Cl 15 | −0.0027 0.0027 0.0196 | 0.47 | 2.368 | 26 |
| 6 | Cl 15 | 0.0141 0.0141 0.0000 | 0.67 | 3.422 | 26 |
| 7 | Cl 17 | 0.0025 0.0075 0.0184 | 1.22 | 4.605 | 26 |
| 8 | Cl 27 | 0.0025 0.0075 0.0184 | 0.96 | 4.022 | 29 |
| 9 | Cl 31 | −0.0027 0.0027 0.0196 | 0.46 | 2.251 | 40 |
| 10 | Cl 31 | 0.0141 0.0141 0.0000 | 0.66 | 3.309 | 28 |
| 11 | Fr 1 | −0.0025 −0.0075 −0.0184 | 0.55 | 2.609 | 25 |
| 12 | Fr 5 | −0.0025 −0.0075 −0.0184 | 0.35 | 2.276 | 26 |
| 13 | Mn 9 | −0.0025 −0.0075 −0.0184 | 1.27 | 4.987 | 29 |
| 14 | Cl 15 | 0.0027 −0.0027 −0.0196 | 0.45 | 2.322 | 30 |
| 15 | Cl 17 | −0.0025 −0.0075 −0.0184 | 0.58 | 4.574 | 25 |
| 16 | Cl 27 | −0.0025 −0.0075 −0.0184 | 0.68 | 4.197 | 26 |
| 17 | Mn 13 | −0.0025 −0.0075 −0.0184 | 0.93 | 4.521 | 29 |
| 18 | Cl 15 | −0.0141 −0.0141 0.0000 | 0.68 | 3.429 | 26 |
| 19 | Cl 31 | 0.0027 −0.0027 −0.0196 | 0.46 | 2.250 | 40 |
| 20 | Cl 31 | −0.0141 −0.0141 0.0000 | 0.65 | 3.302 | 26 |

## The run that the report quotes

```
DAV:  23    -0.774543552196E+03   -0.12160E-04   -0.29803E-06  4120   0.232E-02    0.266E-02
DAV:  24    -0.774543575684E+03   -0.23488E-04   -0.17923E-05  5768   0.333E-02    0.352E-02
DAV:  25    -0.774543577624E+03   -0.19398E-05   -0.15369E-05  5984   0.176E-02    0.325E-02
DAV:  26    -0.774543575787E+03    0.18373E-05   -0.13625E-06  3048   0.130E-02    0.300E-02
DAV:  27    -0.774543565882E+03    0.99046E-05   -0.27144E-06  3448   0.151E-02    0.252E-02
DAV:  28    -0.774543564428E+03    0.14537E-05   -0.31834E-06  3456   0.122E-02    0.223E-02
DAV:  29    -0.774543564355E+03    0.73051E-07   -0.68873E-07  2776   0.104E-02
   1 F= -.77454356E+03 E0= -.77454356E+03  d E =-.194279E-36  mag=    30.0002
```

```
  FREE ENERGIE OF THE ION-ELECTRON SYSTEM (eV)
  ---------------------------------------------------
  free  energy   TOTEN  =      -774.54356436 eV

  energy  without entropy=     -774.54356436  energy(sigma->0) =     -774.54356436
 POSITION                                       TOTAL-FORCE (eV/Angst)
 -----------------------------------------------------------------------------------
      0.00000      2.56191      5.08821        -0.000136      0.007466      0.006283
     -0.00000      7.68574      5.08821        -0.000169      0.005148      0.005185
      0.00000      5.12382      2.55423         0.000315      0.000936     -0.001176
     -5.12382      5.12382      2.55423        -0.000440     -0.001290     -0.010615
      2.56191      5.12383      5.08821         0.000497     -0.000260      0.005545
     -2.56191      5.12383      5.08821         0.003418     -0.000231      0.005946
     -2.56191     10.24765     13.65635        -0.000389     -0.000064     -0.001403
     -2.56191      5.12383     13.65635         0.000258     -0.000146     -0.001401
     -5.12383      7.68574     13.65635        -0.000018      0.000304     -0.001403
      0.00000      7.68574     13.65635         0.000067     -0.000349     -0.001407
     -2.56192      7.68574     16.19033        -0.000094      0.000002      0.011574
     -2.56192      2.56192     16.19033        -0.000086      0.000020      0.011942
     -0.00000      5.12383      7.62199         0.000647      0.002043      0.041654
     -5.12383      5.12383      7.62199        -0.000592     -0.001729      0.000444
     -2.56191      7.68574     11.12257        -0.000117     -0.000009      0.000768
     -2.56191      2.56191     11.12257        -0.000058      0.000009      0.000783
      0.00000      2.56191      0.00000        -0.000063     -0.003304     -0.001720
      0.00000      7.68574      0.00000        -0.000065      0.003416     -0.002063
      2.56191      5.12383      0.00000         0.003329     -0.000041     -0.001952
     -2.56191      5.12383      0.00000        -0.003390     -0.000032     -0.001838
      0.00251      5.13136      5.14730        -0.007881     -0.029599     -0.090238
     -5.12383      5.12383      5.12894         0.005128      0.015002      0.010581
     -2.56191      7.68574     13.61561        -0.000235      0.000130     -0.007555
     -2.56191      2.56191     13.61561        -0.000173      0.000149     -0.007792
      0.00000      5.12383      0.00000         0.000065      0.000412      0.019403
      0.00000      0.00000      0.00000        -0.000159     -0.000206      0.000461
     -2.56192      7.68574      2.53526        -0.002119     -0.000278     -0.000354
     -2.56192      2.56192      2.53526         0.002331      0.001201     -0.000360
      0.00000      5.12382     16.20930        -0.000037     -0.000022      0.002340
     -5.12382      5.12382     16.20930        -0.000081     -0.000027      0.002274
      0.00000      5.12383     11.17828        -0.000017     -0.000025      0.000455
     -5.12383      5.12383     11.17828        -0.000029     -0.000080     -0.003420
     -2.56191      7.68574      7.56628        -0.002550     -0.000166      0.004534
     -2.56191      2.56191      7.56628         0.002843      0.001620      0.004527
 -----------------------------------------------------------------------------------
    total drift:                                0.002034      0.000847     -0.009003
```

## Frequencies at the wave vectors that the supercell holds, in THz

(0.500, 0.500, 0.000): 1.24 1.24 1.34 1.35 1.36 1.36 1.44 1.45 1.47 1.49 1.50 1.55 2.56 2.57 2.61 2.65 2.68 2.72 2.78 2.83 3.18 3.18 3.29 3.64 3.66 3.69 4.01 4.08 4.08 4.15 4.16 4.17 4.46 4.47 4.61 4.61 4.67 4.76 4.81 5.19 5.20 5.22 5.26 5.26 5.27 5.27 5.93 6.16 7.73 7.97 8.07

Further known sources of error: the phonons' missing dipole–dipole term.
